# Searches of neighbouring compositions: CsRbAgBrF2

DFT here is VASP in r²SCAN+rVV10. “The potential” is a learned interatomic potential.

Cs3Rb2Ag2Br2F5, as DFT relaxed it:
P1; a 4.135, b 8.058, c 21.741, α 98.8, β 95.0, γ 90.2
Cs 0.880 0.893 0.735
Cs 0.005 0.023 0.011
Cs 0.133 0.123 0.289
Cs 0.879 0.420 0.732
Cs 0.566 0.331 0.148
Cs 0.441 0.219 0.870
Rb 0.004 0.525 0.010
Rb 0.124 0.648 0.274
Rb 0.563 0.827 0.142
Rb 0.445 0.717 0.881
Ag 0.788 0.558 0.525
Ag 0.677 0.467 0.394
Ag 0.320 0.127 0.616
Ag 0.235 0.017 0.486
Br 0.202 0.675 0.435
Br 0.319 0.438 0.588
Br 0.797 0.915 0.572
Br 0.708 0.173 0.435
F 0.505 0.762 0.011
F 0.622 0.866 0.267
F 0.390 0.665 0.756
F 0.064 0.588 0.143
F 0.942 0.960 0.874
F 0.504 0.286 0.009
F 0.630 0.410 0.288
F 0.373 0.152 0.722
F 0.067 0.071 0.150
F 0.944 0.477 0.877
Cs has 6 or 7 Br/F at 2.84–3.78 Å; Rb has 6 Br/F at 2.66–3.47 Å; Ag has 4 or 5 Br/F at 2.26–3.21 Å (and the next at 3.41).

The relaxation of Cs3Rb2Ag2Br2F5 on the coarser k-mesh, printed by the script:
step   energy/eV  volume/Å³  force/(eV/Å)  pressure/GPa  cycles
   1  -437.41861    714.525        0.1586         0.178      23
   2  -437.39815    700.325         0.148         0.765      19
   3  -437.45858    713.157        0.0861         0.104      23
   4  -437.46632    713.836        0.0431        -0.017      18
   5   -437.4691    713.357        0.0199        -0.012       5
   6  -437.47236     710.42         0.109         0.055      19
   7  -437.47599    710.775        0.0558         0.128      18
   8  -437.47367     715.08        0.0452        -0.127      22
   9  -437.47775    712.915        0.0281         -0.06      16

VASP's OSZICAR for Cs3Rb2Ag2Br2F5, on the final 6×3×1 k-mesh:
       N       E                     dE             d eps       ncg     rms          rms(c)
DAV:   1    -0.439387674461E+03   -0.43939E+03   -0.25657E+01  5175   0.525E+01    0.127E+01
DAV:   2    -0.437838861794E+03    0.15488E+01   -0.97058E+00  4845   0.213E+01    0.672E+00
DAV:   3    -0.437680598734E+03    0.15826E+00   -0.18232E+00  5070   0.948E+00    0.314E+00
DAV:   4    -0.437631224088E+03    0.49375E-01   -0.33493E-01  5385   0.385E+00    0.512E+00
DAV:   5    -0.437663690436E+03   -0.32466E-01   -0.45249E-02  5130   0.135E+00    0.671E+00
DAV:   6    -0.437562078443E+03    0.10161E+00   -0.85095E-02  5475   0.389E+00    0.144E+00
DAV:   7    -0.437549271347E+03    0.12807E-01   -0.57531E-02  5625   0.152E+00    0.277E+00
DAV:   8    -0.437550106812E+03   -0.83546E-03   -0.11962E-02  5205   0.449E-01    0.299E+00
DAV:   9    -0.437551851023E+03   -0.17442E-02   -0.45689E-03  5430   0.483E-01    0.438E+00
DAV:  10    -0.437538141133E+03    0.13710E-01   -0.93319E-03  5445   0.161E+00    0.351E+00
DAV:  11    -0.437537314432E+03    0.82670E-03   -0.14686E-02  5310   0.891E-01    0.303E+00
DAV:  12    -0.437537717926E+03   -0.40349E-03   -0.45678E-03  4980   0.255E-01    0.292E+00
DAV:  13    -0.437537753963E+03   -0.36037E-04   -0.72426E-04  5280   0.337E-01    0.304E+00
DAV:  14    -0.437539673309E+03   -0.19193E-02   -0.34121E-03  5115   0.701E-01    0.357E+00
DAV:  15    -0.437540580629E+03   -0.90732E-03   -0.29680E-03  4740   0.179E-01    0.373E+00
DAV:  16    -0.437540451925E+03    0.12870E-03   -0.16675E-04  5145   0.557E-02    0.373E+00
DAV:  17    -0.437540526278E+03   -0.74353E-04   -0.12392E-05  2820   0.315E-02    0.375E+00
DAV:  18    -0.437542057717E+03   -0.15314E-02   -0.41403E-04  5295   0.217E-01    0.427E+00
DAV:  19    -0.437542786595E+03   -0.72888E-03   -0.32862E-04  5460   0.109E-01    0.446E+00
DAV:  20    -0.437541186779E+03    0.15998E-02   -0.41206E-04  4860   0.199E-01    0.391E+00
DAV:  21    -0.437537263454E+03    0.39233E-02   -0.40967E-03  5055   0.574E-01    0.228E+00
DAV:  22    -0.437535975514E+03    0.12879E-02   -0.22597E-03  5370   0.290E-01    0.163E+00
DAV:  23    -0.437535343690E+03    0.63182E-03   -0.41264E-04  5310   0.178E-01    0.128E+00
DAV:  24    -0.437534942069E+03    0.40162E-03   -0.29199E-04  5775   0.110E-01    0.104E+00
DAV:  25    -0.437534902753E+03    0.39316E-04   -0.20205E-05  3360   0.250E-02    0.111E+00
DAV:  26    -0.437534142786E+03    0.75997E-03   -0.51531E-04  4500   0.218E-01    0.103E+00
DAV:  27    -0.437533813437E+03    0.32935E-03   -0.77304E-04  5265   0.174E-01    0.787E-01
DAV:  28    -0.437533695806E+03    0.11763E-03   -0.14093E-04  5460   0.973E-02    0.605E-01
DAV:  29    -0.437533579388E+03    0.11642E-03   -0.17037E-04  5190   0.126E-01    0.441E-01
DAV:  30    -0.437533538389E+03    0.40999E-04   -0.32030E-04  5205   0.134E-01    0.945E-02
DAV:  31    -0.437533544909E+03   -0.65200E-05   -0.61550E-05  4695   0.506E-02
   1 F= -.43753354E+03 E0= -.43753354E+03  d E =-.109479E-81

Cs2Rb3Ag2Br2F5, as DFT relaxed it:
P1; a 4.107, b 7.948, c 21.402, α 87.7, β 86.0, γ 89.5
Cs 0.059 0.048 0.258
Cs 0.243 0.607 0.714
Cs 0.054 0.522 0.265
Cs 0.602 0.792 0.126
Rb 0.147 0.061 0.987
Rb 0.607 0.297 0.113
Rb 0.692 0.326 0.853
Rb 0.147 0.558 0.987
Rb 0.233 0.079 0.729
Rb 0.689 0.823 0.861
Ag 0.774 0.319 0.610
Ag 0.505 0.766 0.383
Ag 0.352 0.810 0.512
Ag 0.963 0.301 0.479
Br 0.498 0.437 0.411
Br 0.975 0.965 0.424
Br 0.305 0.126 0.569
Br 0.816 0.637 0.567
F 0.646 0.808 0.990
F 0.565 0.289 0.239
F 0.738 0.323 0.716
F 0.105 0.054 0.117
F 0.190 0.573 0.855
F 0.649 0.311 0.982
F 0.551 0.785 0.276
F 0.732 0.853 0.736
F 0.105 0.536 0.119
F 0.190 0.078 0.858
Cs has 6 or 7 Br/F at 2.82–3.79 Å; Rb has 6 Br/F at 2.67–3.43 Å; Ag has 4 Br/F at 2.28–2.96 Å (and the next at 3.29).

The relaxation of Cs2Rb3Ag2Br2F5 on the coarser k-mesh, printed by the script:
step   energy/eV  volume/Å³  force/(eV/Å)  pressure/GPa  cycles
   1  -416.61027    697.053        0.1641         0.189      57
   2  -416.58944    683.202        0.1597         0.759      19
   3  -416.64908     696.85        0.0606          0.03      28
   4  -416.65547    696.408        0.0366        -0.025      22

VASP's OSZICAR for Cs2Rb3Ag2Br2F5, on the final 6×3×1 k-mesh:
DAV:  65    -0.416728766964E+03   -0.13587E-02   -0.42303E-04  5310   0.127E-01    0.137E+01
DAV:  66    -0.416731957808E+03   -0.31908E-02   -0.10335E-03  5160   0.299E-01    0.138E+01
DAV:  67    -0.416736441920E+03   -0.44841E-02   -0.93876E-03  5505   0.559E-01    0.101E+01
DAV:  68    -0.416736646444E+03   -0.20452E-03   -0.89303E-04  4950   0.136E-01    0.102E+01
DAV:  69    -0.416738251746E+03   -0.16053E-02   -0.57962E-04  5640   0.159E-01    0.928E+00
DAV:  70    -0.416734536384E+03    0.37154E-02   -0.19662E-03  4905   0.532E-01    0.931E+00
DAV:  71    -0.416736232860E+03   -0.16965E-02   -0.15840E-03  5235   0.261E-01    0.917E+00
DAV:  72    -0.416738229461E+03   -0.19966E-02   -0.49467E-04  5175   0.192E-01    0.870E+00
DAV:  73    -0.416738567982E+03   -0.33852E-03   -0.10021E-04  4680   0.592E-02    0.852E+00
DAV:  74    -0.416737717291E+03    0.85069E-03   -0.72562E-05  4620   0.631E-02    0.846E+00
DAV:  75    -0.416737132132E+03    0.58516E-03   -0.32183E-05  3480   0.510E-02    0.845E+00
DAV:  76    -0.416737041640E+03    0.90493E-04   -0.12039E-05  2535   0.151E-02    0.845E+00
DAV:  77    -0.416735997296E+03    0.10443E-02   -0.23773E-03  5340   0.329E-01    0.765E+00
DAV:  78    -0.416736913405E+03   -0.91611E-03   -0.46232E-04  4920   0.197E-01    0.753E+00
DAV:  79    -0.416738514031E+03   -0.16006E-02   -0.19726E-03  4965   0.330E-01    0.724E+00
DAV:  80    -0.416728037109E+03    0.10477E-01   -0.70372E-03  5235   0.799E-01    0.758E+00
DAV:  81    -0.416725864094E+03    0.21730E-02   -0.28712E-03  5295   0.265E-01    0.760E+00
DAV:  82    -0.416722602624E+03    0.32615E-02   -0.47288E-03  5100   0.528E-01    0.620E+00
DAV:  83    -0.416722397016E+03    0.20561E-03   -0.60273E-04  5055   0.110E-01    0.618E+00
DAV:  84    -0.416721783457E+03    0.61356E-03   -0.57464E-04  5040   0.197E-01    0.614E+00
DAV:  85    -0.416715395399E+03    0.63881E-02   -0.10293E-02  5100   0.850E-01    0.615E+00
DAV:  86    -0.416713266110E+03    0.21293E-02   -0.40581E-03  4950   0.400E-01    0.578E+00
DAV:  87    -0.416713830422E+03   -0.56431E-03   -0.54709E-03  5505   0.561E-01    0.520E+00
DAV:  88    -0.416711108098E+03    0.27223E-02   -0.53648E-03  5460   0.674E-01    0.410E+00
DAV:  89    -0.416711328751E+03   -0.22065E-03   -0.18455E-03  5250   0.263E-01    0.354E+00
DAV:  90    -0.416710549593E+03    0.77916E-03   -0.67993E-04  5700   0.222E-01    0.318E+00
DAV:  91    -0.416710289465E+03    0.26013E-03   -0.10719E-03  5610   0.260E-01    0.254E+00
DAV:  92    -0.416712925491E+03   -0.26360E-02   -0.51404E-03  5025   0.730E-01    0.301E+00
DAV:  93    -0.416713070605E+03   -0.14511E-03   -0.12489E-03  4830   0.138E-01    0.334E+00
DAV:  94    -0.416712737632E+03    0.33297E-03   -0.14494E-04  5340   0.110E-01    0.324E+00
DAV:  95    -0.416711594629E+03    0.11430E-02   -0.19148E-03  5790   0.421E-01    0.248E+00
DAV:  96    -0.416711736299E+03   -0.14167E-03   -0.83616E-04  5205   0.179E-01    0.291E+00
DAV:  97    -0.416709846534E+03    0.18898E-02   -0.47421E-03  5025   0.677E-01    0.260E+00
DAV:  98    -0.416709937319E+03   -0.90785E-04   -0.82227E-04  5220   0.139E-01    0.254E+00
DAV:  99    -0.416710360244E+03   -0.42293E-03   -0.28277E-04  4920   0.159E-01    0.254E+00
DAV: 100    -0.416710295765E+03    0.64479E-04   -0.54516E-05  4485   0.547E-02    0.261E+00
DAV: 101    -0.416710428609E+03   -0.13284E-03   -0.12010E-04  4920   0.807E-02    0.305E+00
DAV: 102    -0.416710165197E+03    0.26341E-03   -0.13544E-03  5175   0.385E-01    0.287E+00
DAV: 103    -0.416710174346E+03   -0.91496E-05   -0.39164E-04  4680   0.153E-01    0.336E+00
DAV: 104    -0.416710164551E+03    0.97953E-05   -0.45416E-05  4275   0.315E-02    0.335E+00
DAV: 105    -0.416710099564E+03    0.64987E-04   -0.79207E-04  5235   0.249E-01    0.282E+00
DAV: 106    -0.416709663008E+03    0.43656E-03   -0.89295E-04  5145   0.255E-01    0.270E+00
DAV: 107    -0.416709605364E+03    0.57644E-04   -0.24361E-03  5715   0.341E-01    0.133E+00
DAV: 108    -0.416709672927E+03   -0.67564E-04   -0.47125E-04  5100   0.165E-01    0.136E+00
DAV: 109    -0.416709555163E+03    0.11776E-03   -0.27966E-04  5325   0.129E-01    0.914E-01
DAV: 110    -0.416709400928E+03    0.15424E-03   -0.13997E-03  5535   0.362E-01    0.205E+00
DAV: 111    -0.416709549012E+03   -0.14808E-03   -0.66016E-04  5385   0.159E-01    0.234E+00
DAV: 112    -0.416709509200E+03    0.39812E-04   -0.14031E-04  5280   0.823E-02    0.218E+00
DAV: 113    -0.416709474965E+03    0.34234E-04   -0.37014E-05  3645   0.497E-02    0.219E+00
DAV: 114    -0.416709223332E+03    0.25163E-03   -0.88027E-04  5250   0.334E-01    0.203E+00
DAV: 115    -0.416709406949E+03   -0.18362E-03   -0.13279E-03  5685   0.292E-01    0.178E+00
DAV: 116    -0.416709262394E+03    0.14456E-03   -0.29875E-04  4830   0.135E-01    0.171E+00
DAV: 117    -0.416709353427E+03   -0.91033E-04   -0.95410E-04  5115   0.273E-01    0.126E+00
DAV: 118    -0.416709237922E+03    0.11551E-03   -0.30491E-04  5205   0.110E-01    0.701E-01
DAV: 119    -0.416709140841E+03    0.97081E-04   -0.18797E-04  5100   0.126E-01    0.627E-01
DAV: 120    -0.416709012060E+03    0.12878E-03   -0.31664E-04  5355   0.171E-01    0.646E-01
DAV: 121    -0.416708967413E+03    0.44647E-04   -0.24896E-04  5415   0.998E-02    0.396E-01
DAV: 122    -0.416708976832E+03   -0.94189E-05   -0.30840E-05  3630   0.433E-02    0.413E-01
DAV: 123    -0.416708974969E+03    0.18624E-05   -0.13776E-05  2415   0.380E-02
   1 F= -.41670897E+03 E0= -.41670897E+03  d E =-.133039E-33

Cs3Rb3Ag2Br3F5, as DFT relaxed it:
P1; a 4.064, b 6.849, c 16.498, α 100.7, β 90.1, γ 107.2
Cs 0.627 0.445 0.069
Cs 0.452 0.090 0.637
Cs 0.402 0.998 0.198
Rb 0.666 0.521 0.511
Rb 0.161 0.510 0.309
Rb 0.909 0.005 0.408
Ag 0.304 0.590 0.824
Ag 0.986 0.943 0.875
Br 0.791 0.268 0.852
Br 0.374 0.843 0.979
Br 0.792 0.690 0.721
F 0.770 0.729 0.248
F 0.043 0.277 0.153
F 0.043 0.272 0.554
F 0.297 0.780 0.470
F 0.537 0.260 0.360
Cs has 6 or 7 Br/F at 2.80–3.93 Å; Rb has 6 Br/F at 2.69–3.42 Å; Ag has 4 Br at 2.64–3.01 Å (and the next at 3.44).

The relaxation of Cs3Rb3Ag2Br3F5 on the coarser k-mesh, printed by the script:
step   energy/eV  volume/Å³  force/(eV/Å)  pressure/GPa  cycles
   1  -251.68584    430.303        0.1303         0.176      48
   2  -251.67763    421.742        0.1272         0.667      17
   3  -251.71209    428.847        0.0641         0.057      17
   4  -251.71482    429.194        0.0202         0.047      15
   5  -251.71514     430.09        0.0148         0.002      15

VASP's OSZICAR for Cs3Rb3Ag2Br3F5, on the final 6×4×2 k-mesh:
       N       E                     dE             d eps       ncg     rms          rms(c)
DAV:   1    -0.251715488864E+03   -0.25172E+03   -0.74526E-05  8208   0.394E-02    0.145E-01
DAV:   2    -0.251715489538E+03   -0.67423E-06   -0.25385E-06  4480   0.149E-02    0.142E-01
DAV:   3    -0.251715490126E+03   -0.58712E-06   -0.34631E-05  6616   0.810E-02    0.184E-01
DAV:   4    -0.251715486397E+03    0.37290E-05   -0.14514E-05  5616   0.662E-02    0.151E-02
DAV:   5    -0.251715487537E+03   -0.11408E-05   -0.35732E-06  3552   0.139E-02
   1 F= -.25171549E+03 E0= -.25171549E+03  d E =-.643031E-11

Cs2Rb2Ag3Br2F5, as DFT relaxed it:
Cm; a 14.274, b 4.309, c 12.656, α 90.0, β 122.3, γ 90.0
Cs 2a 0.739 0.500 0.638
Cs 2a 0.596 0.000 0.871
Rb 2a 0.178 0.000 0.272
Rb 2a 0.922 0.000 0.975
Ag 2a 0.515 0.000 0.338
Ag 2a 0.400 0.500 0.560
Ag 2a 0.316 0.000 0.091
Br 2a 0.366 0.500 0.248
Br 2a 0.500 0.000 0.546
F 2a 0.133 0.000 0.037
F 2a 0.517 0.000 0.153
F 2a 0.708 0.000 0.446
F 2a 0.406 0.500 0.747
F 2a 0.768 0.500 0.886
Cs has 7 Br/F at 2.85–3.66 Å (and the next at 4.23); Rb has 7 Br/F at 2.68–3.94 Å (and the next at 4.01); Ag has 4 or 5 Br/F at 2.31–2.81 Å (and the next at 2.55).

The relaxation of Cs2Rb2Ag3Br2F5 on the coarser k-mesh, printed by the script:
step   energy/eV  volume/Å³  force/(eV/Å)  pressure/GPa  cycles
   1  -207.77766    328.521         0.075         0.181      17
   2  -207.76769    335.135        0.0704        -0.408      15
   3  -207.79329    328.985        0.0351         0.006      15
   4  -207.79448    329.068        0.0149         0.015      19

VASP's OSZICAR for Cs2Rb2Ag3Br2F5, on the final 6×3×2 k-mesh:
       N       E                     dE             d eps       ncg     rms          rms(c)
DAV:   1    -0.208011393602E+03   -0.20801E+03   -0.52276E+00  5040   0.209E+01    0.916E+00
DAV:   2    -0.207924450719E+03    0.86943E-01   -0.12834E+00  5448   0.846E+00    0.734E+00
DAV:   3    -0.207814005297E+03    0.11045E+00   -0.42677E-01  6416   0.747E+00    0.497E+00
DAV:   4    -0.207820096002E+03   -0.60907E-02   -0.12290E-01  5432   0.384E+00    0.144E+00
DAV:   5    -0.207810464926E+03    0.96311E-02   -0.30429E-02  6600   0.143E+00    0.292E+00
DAV:   6    -0.207805173174E+03    0.52918E-02   -0.10276E-02  6664   0.109E+00    0.157E+00
DAV:   7    -0.207801218211E+03    0.39550E-02   -0.15157E-02  6016   0.123E+00    0.598E+00
DAV:   8    -0.207799011542E+03    0.22067E-02   -0.48289E-03  6224   0.648E-01    0.492E+00
DAV:   9    -0.207797662284E+03    0.13493E-02   -0.54987E-03  6424   0.657E-01    0.145E+00
DAV:  10    -0.207797650639E+03    0.11645E-04   -0.73197E-04  5336   0.230E-01    0.127E+00
DAV:  11    -0.207797477710E+03    0.17293E-03   -0.10816E-03  5864   0.369E-01    0.427E-01
DAV:  12    -0.207797511642E+03   -0.33933E-04   -0.47117E-04  6176   0.126E-01    0.102E+00
DAV:  13    -0.207797484516E+03    0.27126E-04   -0.64242E-05  5856   0.773E-02    0.980E-01
DAV:  14    -0.207797454509E+03    0.30007E-04   -0.25698E-04  5872   0.164E-01    0.948E-02
DAV:  15    -0.207797456595E+03   -0.20861E-05   -0.38066E-05  4504   0.438E-02
   1 F= -.20779746E+03 E0= -.20779746E+03  d E =-.186670E-15

CsAgBr2, as DFT relaxed it:
Cmcm; a 4.553, b 19.919, c 5.835, α 90.0, β 90.0, γ 90.0
Cs 4c 0.500 0.584 0.250
Ag 4c 0.000 0.700 0.750
Br 4c 0.500 0.932 0.250
Br 4c 0.500 0.776 0.750
Cs has 8 Br at 3.60–3.78 Å (and the next at 4.81); Ag has 5 Br at 2.64–2.96 Å.

The relaxation of CsAgBr2 on the coarser k-mesh, printed by the script:
step   energy/eV  volume/Å³  force/(eV/Å)  pressure/GPa  cycles
   1  -152.30375    274.503        0.0742        -0.783      11
   2  -152.32141    269.049        0.0752        -0.398      12
   3  -152.33382    264.568         0.008         0.044      13

VASP's OSZICAR for CsAgBr2, on the final 5×4×3 k-mesh:
       N       E                     dE             d eps       ncg     rms          rms(c)
DAV:   1    -0.152385767484E+03   -0.15239E+03   -0.26277E+00  3696   0.130E+01    0.246E+00
DAV:   2    -0.152337821515E+03    0.47946E-01   -0.24394E-01  4400   0.816E+00    0.154E+00
DAV:   3    -0.152336683198E+03    0.11383E-02   -0.90207E-02  4400   0.270E+00    0.615E-01
DAV:   4    -0.152335633782E+03    0.10494E-02   -0.27755E-02  4120   0.276E+00    0.346E-01
DAV:   5    -0.152334998719E+03    0.63506E-03   -0.41724E-03  4168   0.936E-01    0.105E-01
DAV:   6    -0.152334961450E+03    0.37269E-04   -0.10137E-03  4424   0.370E-01    0.714E-02
DAV:   7    -0.152334975226E+03   -0.13776E-04   -0.16599E-04  3880   0.705E-02    0.226E-02
DAV:   8    -0.152334965840E+03    0.93858E-05   -0.14932E-05  3896   0.261E-02    0.181E-02
DAV:   9    -0.152334967146E+03   -0.13060E-05   -0.18741E-05  3224   0.576E-02
   1 F= -.15233497E+03 E0= -.15233497E+03  d E =-.271587E-22

Ag2F, as DFT relaxed it:
P-3m1; a 2.967, b 2.967, c 5.712, α 90.0, β 90.0, γ 120.0
Ag 2d 0.333 0.667 0.693
F 1a 0.000 0.000 0.000
Ag has 3 F at 2.45 Å.

The relaxation of Ag2F on the coarser k-mesh, printed by the script:
step  energy/eV  volume/Å³  force/(eV/Å)  pressure/GPa  cycles
   1  -42.91649     44.502        0.1475        -1.942       9
   2  -42.92435     43.544        0.0153         0.033      12

VASP's OSZICAR for Ag2F, on the final 13×13×6 k-mesh:
       N       E                     dE             d eps       ncg     rms          rms(c)
DAV:   1    -0.429441119439E+02   -0.42944E+02   -0.72318E-01 11888   0.118E+01    0.120E+00
DAV:   2    -0.429170186494E+02    0.27093E-01   -0.80432E-02 13472   0.490E+00    0.544E-01
DAV:   3    -0.429167253024E+02    0.29335E-03   -0.39252E-03 11888   0.570E-01    0.278E-01
DAV:   4    -0.429161225534E+02    0.60275E-03   -0.79197E-04 12328   0.432E-01    0.271E-02
DAV:   5    -0.429161193556E+02    0.31978E-05   -0.61716E-05 14240   0.111E-01    0.163E-02
DAV:   6    -0.429161271620E+02   -0.78065E-05   -0.53999E-06  9456   0.204E-02    0.773E-03
DAV:   7    -0.429161287357E+02   -0.15737E-05   -0.13995E-06  7736   0.248E-02    0.177E-03
DAV:   8    -0.429161295154E+02   -0.77968E-06   -0.25644E-07  5364   0.110E-02
   1 F= -.42916130E+02 E0= -.42915527E+02  d E =-.120529E-02

Cs2AgF4, as DFT relaxed it:
I4/mmm; a 4.472, b 4.472, c 14.286, α 90.0, β 90.0, γ 90.0
Cs 4e 0.500 0.500 0.856
Ag 2a 0.000 0.000 0.000
F 4e 0.500 0.500 0.649
F 4c 0.000 0.500 0.000
Cs has 9 F at 2.95–3.16 Å; Ag has 6 F at 2.13–2.24 Å.

The relaxation of Cs2AgF4 on the coarser k-mesh, printed by the script:
step  energy/eV  volume/Å³  force/(eV/Å)  pressure/GPa  cycles
   1  -98.95854    140.105        0.1226         0.114      19
   2  -98.95875    142.926        0.1129        -0.758      17
   3  -98.97381    140.954        0.0217         0.444      14
   4   -98.9514    141.734        0.3985         0.993      15
   5  -98.98087    142.171        0.0203         0.145      14
   6  -98.98155    142.879        0.0125         0.046      18
   7  -98.98153     142.98        0.0065        -0.335      21
   8  -98.98133    142.837        0.0233        -0.075      14
   9  -98.98158    142.872        0.0005        -0.037      16

VASP's OSZICAR for Cs2AgF4, on the final 8×8×5 k-mesh:
       N       E                     dE             d eps       ncg     rms          rms(c)
DAV:   1     0.110115158211E+04    0.11012E+04   -0.31387E+04 17640   0.163E+03
DAV:   2     0.710639294408E+02   -0.10301E+04   -0.98004E+03 24104   0.754E+02
DAV:   3    -0.119329341196E+03   -0.19039E+03   -0.17996E+03 28768   0.308E+02
DAV:   4    -0.130708721658E+03   -0.11379E+02   -0.10946E+02 28008   0.972E+01
DAV:   5    -0.131158862889E+03   -0.45014E+00   -0.44385E+00 28688   0.177E+01
DAV:   6    -0.131182076435E+03   -0.23214E-01   -0.23102E-01 27602   0.385E+00    0.157E+01
DAV:   7    -0.101173146932E+03    0.30009E+02   -0.15098E+01 25200   0.403E+01    0.993E+00
DAV:   8    -0.989106539806E+02    0.22625E+01   -0.76078E+00 28600   0.352E+01    0.586E+00
DAV:   9    -0.990017438005E+02   -0.91090E-01   -0.97923E-01 23680   0.666E+00    0.496E+00
DAV:  10    -0.989559112944E+02    0.45833E-01   -0.41618E-01 24082   0.764E+00    0.143E+00
DAV:  11    -0.989699120004E+02   -0.14001E-01   -0.11223E-01 29304   0.358E+00    0.949E-01
DAV:  12    -0.989783935451E+02   -0.84815E-02   -0.17817E-02 25290   0.210E+00    0.490E-01
DAV:  13    -0.989798829988E+02   -0.14895E-02   -0.14813E-03 24952   0.376E-01    0.313E-01
DAV:  14    -0.989805392418E+02   -0.65624E-03   -0.14077E-03 22714   0.309E-01    0.158E-01
DAV:  15    -0.989806463295E+02   -0.10709E-03   -0.24387E-04 27120   0.268E-01    0.702E-02
DAV:  16    -0.989806505663E+02   -0.42367E-05   -0.76650E-05 26912   0.829E-02    0.477E-02
DAV:  17    -0.989806598761E+02   -0.93098E-05   -0.38258E-05 22328   0.131E-01    0.339E-02
DAV:  18    -0.989806587838E+02    0.10922E-05   -0.22651E-05 23562   0.106E-01    0.533E-03
DAV:  19    -0.989806592811E+02   -0.49728E-06   -0.24664E-06 14288   0.203E-02
   1 F= -.98980659E+02 E0= -.98979515E+02  d E =-.228955E-02  mag=     0.9893

The lowest states of the two searches for Cs2Rb3Ag3Br3F5, in the potential:
group  atoms  Å³/atom  meV/atom
P1        16    24.67       0.0
Cm        16    24.66       0.3
Cm        16    24.56       0.9
P1        16    25.14       1.8
Cm        16    24.52       1.8
Cc        32    25.17       1.9
P1        32    25.05       6.4
P1        32    25.27       6.9
P1        32    25.29       7.5
P1        32    25.08       7.5
P1        32    25.21       8.4
P1        32    25.19       8.4

The lowest of them:
P1; a 4.110, b 7.300, c 13.878, α 85.1, β 81.5, γ 73.7
Cs 0.487 0.946 0.081
Cs 0.838 0.989 0.336
Rb 0.323 0.455 0.901
Rb 0.070 0.478 0.388
Rb 0.705 0.444 0.147
Ag 0.061 0.024 0.854
Ag 0.671 0.040 0.618
Ag 0.455 0.486 0.614
Br 0.690 0.817 0.804
Br 0.998 0.305 0.705
Br 0.313 0.830 0.543
F 0.141 0.662 0.056
F 0.900 0.221 0.979
F 0.621 0.281 0.482
F 0.269 0.228 0.235
F 0.507 0.701 0.287
Cs has 7 Br/F at 2.89–3.95 Å; Rb has 6 or 7 Br/F at 2.63–3.92 Å (and the next at 4.47); Ag has 3 to 6 Br/F at 2.25–3.06 Å (and the next at 2.36).

The lowest states of the two searches for Cs3Rb2Ag3Br3F5, in the potential:
group  atoms  Å³/atom  meV/atom
Pm        32    25.95       0.0
Cm        16    25.87       0.1
P1        64    25.93       1.6
Cm        16    26.31       2.3
Cm        16    25.92       2.7
P1        16    25.39       2.8
P1        64    26.00       3.8
P1        32    26.27       4.2
Cm        16    26.23       5.5
Cm        16    26.33       5.5
P1        16    25.74       6.6
Cm        16    26.80       7.7

The lowest of them:
Pm; a 14.095, b 4.076, c 15.824, α 90.0, β 114.0, γ 90.0
Cs 1b 0.539 0.500 0.025
Cs 1b 0.846 0.500 0.264
Cs 1b 0.085 0.500 0.772
Cs 1a 0.038 0.000 0.028
Cs 1a 0.346 0.000 0.260
Cs 1a 0.354 0.000 0.526
Rb 1a 0.779 0.000 0.011
Rb 1b 0.848 0.500 0.522
Rb 1b 0.281 0.500 0.014
Rb 1a 0.587 0.000 0.777
Ag 1a 0.051 0.000 0.482
Ag 1b 0.344 0.500 0.734
Ag 1b 0.088 0.500 0.221
Ag 1b 0.555 0.500 0.476
Ag 1a 0.839 0.000 0.731
Ag 1a 0.589 0.000 0.219
Br 1b 0.161 0.500 0.580
Br 1a 0.100 0.000 0.329
Br 1a 0.350 0.000 0.843
Br 1a 0.653 0.000 0.582
Br 1b 0.610 0.500 0.330
Br 1b 0.851 0.500 0.842
F 1a 0.940 0.000 0.650
F 1a 0.694 0.000 0.140
F 1a 0.879 0.000 0.411
F 1a 0.148 0.000 0.920
F 1b 0.924 0.500 0.101
F 1b 0.458 0.500 0.669
F 1b 0.193 0.500 0.141
F 1b 0.383 0.500 0.403
F 1b 0.645 0.500 0.912
F 1a 0.426 0.000 0.101
Cs has 7 or 8 Br/F at 2.74–4.04 Å; Rb has 7 or 8 Br/F at 2.76–4.00 Å (and the next at 4.12); Ag has 4 Br/F at 2.21–2.77 Å.

The lowest states of the two searches for Cs3Rb3Ag2Br3F5, in the potential:
group  atoms  Å³/atom  meV/atom
P1        16    26.89       0.0
P1        16    26.90       0.0
P1        32    26.83       0.8
P1        16    26.86       1.5
P1        16    26.86       1.5
P1        32    26.86       1.5
P1        32    26.86       1.5
P1        32    27.06       1.9
P1        32    26.83       2.4
P1        32    26.92       2.4
P1        32    27.03       2.8
P1        64    27.11       4.6

The lowest of them:
P1; a 4.072, b 6.949, c 16.171, α 100.0, β 90.0, γ 107.0
Cs 0.185 0.545 0.931
Cs 0.369 0.919 0.363
Cs 0.409 0.997 0.805
Rb 0.151 0.484 0.487
Rb 0.656 0.488 0.692
Rb 0.908 0.994 0.592
Ag 0.706 0.429 0.181
Ag 0.023 0.040 0.119
Br 0.506 0.734 0.148
Br 0.534 0.170 0.025
Br 0.091 0.300 0.275
F 0.044 0.265 0.752
F 0.772 0.720 0.848
F 0.776 0.733 0.445
F 0.522 0.224 0.530
F 0.281 0.739 0.641
Cs has 6 or 7 Br/F at 2.80–4.10 Å (and the next at 4.16); Rb has 6 Br/F at 2.69–3.43 Å; Ag has 4 Br at 2.62–2.94 Å (and the next at 3.38).

The lowest states of the two searches for Cs2Rb2Ag3Br2F5, in the potential:
group  atoms  Å³/atom  meV/atom
Cm        14    23.47       0.0
Cm        14    23.47       0.0
Pm        28    23.50       1.4
Pm        28    23.48       4.3
Pm        28    23.46       4.6
Pm        28    23.49       4.9
Cm        14    23.71       6.0
Cm        14    23.69       6.0
Cm        14    23.46       6.3
P1        14    23.74       7.3
P1        14    23.73       9.9
Cm        28    24.15      10.0

The lowest of them:
Cm; a 14.492, b 4.215, c 12.635, α 90.0, β 121.7, γ 90.0
Cs 2a 0.241 0.000 0.642
Cs 2a 0.095 0.500 0.867
Rb 2a 0.676 0.500 0.269
Rb 2a 0.425 0.500 0.978
Ag 2a 0.017 0.500 0.340
Ag 2a 0.896 0.000 0.554
Ag 2a 0.810 0.500 0.091
Br 2a 0.865 0.000 0.248
Br 2a 0.003 0.500 0.547
F 2a 0.630 0.500 0.033
F 2a 0.019 0.500 0.158
F 2a 0.210 0.500 0.447
F 2a 0.906 0.000 0.744
F 2a 0.271 0.000 0.891
Cs has 7 Br/F at 2.83–3.66 Å (and the next at 4.32); Rb has 6 or 7 Br/F at 2.67–3.58 Å (and the next at 3.94); Ag has 4 or 5 Br/F at 2.28–2.82 Å (and the next at 2.67).

The lowest states of the two searches for Cs2Rb3Ag2Br2F5, in the potential:
group  atoms  Å³/atom  meV/atom
P1        28    24.89       0.0
P1        56    24.84       0.2
P1        56    24.72       0.7
P1        28    24.66       0.7
P1        28    24.62       0.8
P1        28    24.48       0.9
P1        28    24.77       1.0
P1        28    24.72       1.0
P1        56    24.86       1.2
P1        56    24.67       1.7
P1        28    24.74       1.8
P1        28    24.51       2.0

The lowest of them:
P1; a 4.088, b 7.968, c 21.460, α 87.4, β 86.7, γ 89.6
Cs 0.068 0.041 0.257
Cs 0.231 0.608 0.716
Cs 0.065 0.516 0.265
Cs 0.606 0.791 0.125
Rb 0.148 0.062 0.987
Rb 0.610 0.297 0.114
Rb 0.688 0.327 0.854
Rb 0.148 0.558 0.987
Rb 0.224 0.081 0.729
Rb 0.686 0.825 0.861
Ag 0.757 0.325 0.608
Ag 0.525 0.765 0.383
Ag 0.316 0.807 0.515
Ag 0.993 0.300 0.475
Br 0.526 0.437 0.410
Br 0.005 0.958 0.421
Br 0.279 0.135 0.569
Br 0.782 0.645 0.572
F 0.647 0.809 0.990
F 0.573 0.283 0.239
F 0.729 0.326 0.716
F 0.109 0.053 0.117
F 0.187 0.574 0.856
F 0.649 0.312 0.983
F 0.562 0.779 0.275
F 0.723 0.855 0.737
F 0.109 0.536 0.118
F 0.187 0.080 0.858
Cs has 6 or 7 Br/F at 2.81–3.75 Å; Rb has 6 Br/F at 2.66–3.44 Å; Ag has 4 Br/F at 2.30–3.00 Å.

The lowest states of the two searches for Cs3Rb2Ag2Br2F5, in the potential:
group  atoms  Å³/atom  meV/atom
P1        28    25.52       0.0
P1        28    25.54       0.0
Cm        28    25.14       1.2
Cm        28    25.14       1.2
C2/m      28    25.16       1.7
P1        28    25.14       2.4
P1        28    25.53       3.0
P1        28    25.50       3.1
P1        56    25.48       3.1
P1        28    25.14       3.2
P1        42    25.64       3.3
P1        56    25.25       3.3

The lowest of them:
P1; a 4.122, b 8.058, c 21.760, α 98.0, β 93.1, γ 90.5
Cs 0.927 0.908 0.740
Cs 0.005 0.026 0.011
Cs 0.087 0.114 0.287
Cs 0.923 0.431 0.732
Cs 0.544 0.329 0.148
Cs 0.464 0.228 0.871
Rb 0.005 0.528 0.010
Rb 0.079 0.639 0.273
Rb 0.542 0.824 0.141
Rb 0.467 0.724 0.881
Ag 0.854 0.553 0.528
Ag 0.613 0.455 0.395
Ag 0.383 0.127 0.616
Ag 0.171 0.017 0.483
Br 0.135 0.662 0.432
Br 0.386 0.439 0.589
Br 0.862 0.918 0.577
Br 0.637 0.152 0.429
F 0.505 0.765 0.011
F 0.579 0.858 0.265
F 0.431 0.676 0.757
F 0.042 0.585 0.142
F 0.965 0.968 0.876
F 0.505 0.290 0.009
F 0.584 0.402 0.289
F 0.420 0.164 0.723
F 0.044 0.069 0.149
F 0.966 0.484 0.878
Cs has 6 or 7 Br/F at 2.84–3.75 Å; Rb has 6 Br/F at 2.67–3.44 Å; Ag has 4 Br/F at 2.29–2.99 Å.
